# A search for the first reaction for S9: RbYbAu3

Its self-consistent runs, the preliminary ones and those for corrections included. Energies and band edges depend on the cutoff and k-points, and different programs and functionals share no zero
| Program | Functional | Cutoff (eV) | Cell | Å³/atom | k-points | Energy (eV) | Pressure (GPa) | Largest force (eV/Å) |
| --- | --- | --- | --- | --- | --- | --- | --- | --- |
| VASP | r2scan+rvv10 (spin) | 500 | Au2Rb2 | 35.969 | 12 | −131.64903 |  | 0.1670 |
| VASP | r2scan+rvv10 | 600 | Au2Rb2 | 34.799 | 12 | −131.68520 | −0.026 | 0.0050 |
| VASP | r2scan+rvv10 | 600 | Au2Rb2 | 34.799 | 45 | −131.68785 | −0.046 | 0.0124 |
| VASP | r2scan+rvv10 | 600 | Au2Rb2 | 34.799 | 37 | −131.68791 | −0.047 | 0.0131 |
| VASP | r2scan+rvv10 (spin) | 500 | Yb1Au2 | 20.716 | 12 | −136.00201 |  | 0.0338 |
| VASP | r2scan+rvv10 (spin) | 600 | Yb1Au2 | 20.397 | 21 | −136.04931 | −0.064 | 0.0077 |
| VASP | r2scan+rvv10 | 500 | Yb1Au2 | 20.397 | 48 | −135.97342 |  | 0.0599 |
| VASP | r2scan+rvv10 (spin) | 500 | Yb1Au2 | 20.397 | 48 | −135.98494 |  | 0.0598 |
| VASP | r2scan+rvv10 (spin) | 500 | Yb2Au4 | 20.397 | 50 | −271.95906 |  | 0.0762 |
| VASP | r2scan+rvv10 (spin) | 500 | Yb1Au2 | 20.397 | 50 | −135.97830 |  | 0.0751 |
| VASP | r2scan+rvv10 (spin) | 500 | Yb2Au4 | 20.397 | 30 | −271.96956 |  | 0.0782 |
| VASP | r2scan+rvv10 (spin) | 500 | Yb1Au2 | 20.397 | 46 | −135.98287 |  | 0.0839 |
| VASP | r2scan+rvv10 (spin) | 600 | Yb1Au2 | 20.397 | 180 | −136.01362 | −0.119 | 0.0552 |
| VASP | r2scan+rvv10 (spin) | 500 | Rb1Au1 | 34.574 | 10 | −65.80249 |  | 0.0000 |
| VASP | r2scan+rvv10 | 600 | Rb1Au1 | 32.938 | 8 | −65.80132 | 0.039 | 0.0000 |
| VASP | r2scan+rvv10 | 600 | Rb1Au1 | 32.938 | 28 | −65.80890 | −0.032 | 0.0000 |
| VASP | r2scan+rvv10 (spin) | 500 | Rb2Au3 | 29.245 | 11 | −181.44996 |  | 0.0590 |
| VASP | r2scan+rvv10 | 600 | Rb2Au3 | 28.391 | 15 | −181.56351 | −0.011 | 0.0015 |
| VASP | r2scan+rvv10 (spin) | 500 | Rb2Au3 | 28.391 | 40 | −181.50052 |  | 0.0124 |
| VASP | r2scan+rvv10 | 500 | Rb2Au3 | 28.391 | 40 | −181.50052 |  | 0.0143 |
| VASP | r2scan+rvv10 | 600 | Rb2Au3 | 28.391 | 65 | −181.50576 | 0.021 | 0.0155 |
| VASP | r2scan+rvv10 (spin) | 500 | Rb1H1 | 27.110 | 10 | −19.82730 |  | 0.0000 |
| VASP | r2scan+rvv10 | 600 | Rb1H1 | 26.405 | 8 | −19.82993 | 0.004 | 0.0000 |
| VASP | r2scan+rvv10 | 600 | Rb1H1 | 26.405 | 20 | −19.83082 | −0.021 | 0.0000 |
